# Adsorption of small molecules: Ba4Ti3Si3, polymorph S13 (part 1 of 2)

Ba4Ti3Si3 is treated as an alloy, with no charges.

## Set-up

The slabs are cut from polymorph S13, as DFT relaxed it. Its indices are those of the surface energies.

The adsorption energy is E = E_both − E_slab − E_molecule, which is negative where the molecule binds. It bears on how the crystal takes to air, and on its use as a sensor or a catalyst.

The face is (001), on its best cut. It is the upper side of the (001) slab, whose other side differs and isn't searched. It is in a slab of 60 atoms whose surface cell is 7.53 by 12.70 Å at 89.5°, with one molecule in it. The sites are searched in PET-MAD, an open machine-learned potential trained on r²SCAN, with the D3 dispersion correction added. In each try the molecule is turned at random, lowered at a random place until it touches, and relaxed together with 20 of the slab's atoms. Those over 4 Å under the top are held. Water is also started split, as OH and H. A molecule counts as split if its own bonds have changed. After each try the molecule is taken away and the face relaxed again. If that lies over 0.05 eV under the clean face, the molecule has also set off a change of the face, and E_slab is the changed face's energy. A try doesn't count if it gains over 6 eV, if it only swaps an H with the slab, or if the molecule or a piece of it ends over 4.5 Å from the slab.

## The search

PET-MAD returned −312.5876 eV for the clean slab, and the following for the molecules alone.

| Molecule | Energy (eV) | Bonds (Å) |
| --- | --- | --- |
| H₂O | −15.3019 | O–H 0.96, O–H 0.96 |
| CO₂ | −24.7570 | C–O 1.16, C–O 1.16 |
| CO | −16.0395 | O–C 1.13 |
| NH₃ | −20.7768 | N–H 1.01, N–H 1.01, N–H 1.01 |

### H₂O

The contacts are the shortest distance from each of the molecule's elements to the slab, and name the molecule's atom first. The height is its mean above the face's outermost atom.

| Started | Ended | Energy (eV) | E_slab (eV) | Adsorption energy (eV) | Its bonds (Å) | Closest contacts (Å) | Height (Å) | Face's largest move (Å) | Counts |
| --- | --- | --- | --- | --- | --- | --- | --- | --- | --- |
| split | split | −330.9495 | −312.5876 | −3.060 | O–H 0.96 | H–Ba 2.59, O–Ba 2.59 | 1.08 | 0.19 | yes |
| split | split | −330.9312 | −312.5876 | −3.042 | O–H 0.96 | H–Ba 2.55, O–Ba 2.60 | 1.08 | 0.25 | yes |
| split | split | −330.9248 | −312.5876 | −3.035 | O–H 0.96 | H–Ba 2.56, O–Ba 2.58 | 1.18 | 0.32 | yes |
| split | split | −330.9235 | −312.5876 | −3.034 | O–H 0.96 | H–Ba 2.53, O–Ba 2.59 | 1.01 | 0.22 | yes |
| split | split | −330.9109 | −312.5876 | −3.021 | O–H 0.96 | H–Ba 2.54, O–Ba 2.58 | 1.12 | 0.19 | yes |
| split | split | −330.9091 | −312.5876 | −3.019 | O–H 0.96 | H–Ba 2.57, O–Ba 2.59 | 1.12 | 0.33 | yes |
| split | split | −330.8822 | −312.5876 | −2.993 | O–H 0.96 | H–Ba 2.55, O–Ba 2.57 | 1.13 | 0.19 | yes |
| split | split | −330.8816 | −312.5876 | −2.992 | O–H 0.96 | H–Ba 2.55, O–Ba 2.58 | 1.15 | 0.19 | yes |
| split | split | −330.8773 | −312.5876 | −2.988 | O–H 0.96 | H–Ba 2.54, O–Ba 2.58 | 1.14 | 0.18 | yes |
| split | split | −330.8764 | −312.5876 | −2.987 | O–H 0.96 | H–Ba 2.55, O–Ba 2.59 | 1.09 | 0.30 | yes |
| split | split | −330.8629 | −312.5876 | −2.973 | O–H 0.96 | H–Ba 2.60, O–Ba 2.63 | 1.06 | 0.21 | yes |
| split | split | −330.7270 | −312.5876 | −2.837 | O–H 0.96 | H–Ba 2.57, O–Ba 2.58 | 1.05 | 0.44 | yes |
| split | split | −330.7120 | −312.5876 | −2.822 | O–H 0.96 | H–Ba 2.51, O–Ba 2.58 | 1.05 | 0.46 | yes |
| whole | whole | −328.4711 | −312.5876 | −0.581 | O–H 0.98, O–H 1.00 | O–Ba 2.86, H–Ba 2.97 | 1.80 | 0.18 | yes |
| whole | whole | −328.4692 | −312.5876 | −0.580 | O–H 0.98, O–H 0.98 | O–Ba 2.79, H–Ba 3.22 | 2.02 | 0.12 | yes |
| split | whole | −328.4681 | −312.5876 | −0.578 | O–H 0.97, O–H 0.98 | O–Ba 2.81, H–Ba 3.25 | 2.05 | 0.13 | yes |
| whole | whole | −328.4659 | −312.5876 | −0.576 | O–H 0.97, O–H 0.98 | O–Ba 2.86, H–Ba 3.35 | 2.06 | 0.12 | yes |
| whole | whole | −328.4642 | −312.5876 | −0.575 | O–H 0.97, O–H 0.99 | O–Ba 2.80, H–Ba 3.18 | 2.03 | 0.08 | yes |
| whole | whole | −328.4590 | −312.5876 | −0.569 | O–H 0.97, O–H 0.98 | O–Ba 2.87, H–Ba 3.28 | 2.04 | 0.11 | yes |
| whole | whole | −328.3097 | −312.5876 | −0.420 | O–H 0.96, O–H 0.96 | O–Ba 2.79, H–Ba 3.42 | 2.89 | 0.08 | yes |
| whole | whole | −328.2976 | −312.5876 | −0.408 | O–H 0.96, O–H 0.97 | O–Ba 2.79, H–Ba 3.41 | 2.83 | 0.09 | yes |
| whole | whole | −328.2966 | −312.5876 | −0.407 | O–H 0.96, O–H 0.97 | O–Ba 2.77, H–Ba 3.40 | 2.73 | 0.09 | yes |
| whole | whole | −328.2933 | −312.5876 | −0.404 | O–H 0.96, O–H 0.97 | O–Ba 2.79, H–Ba 3.34 | 2.69 | 0.08 | yes |
| whole | whole | −328.2849 | −312.5876 | −0.395 | O–H 0.96, O–H 0.97 | O–Ba 2.71, H–Ba 3.23 | 2.82 | 0.08 | yes |
| whole | whole | −328.2840 | −312.5876 | −0.394 | O–H 0.97, O–H 0.97 | O–Ba 2.75, H–Ba 3.39 | 2.80 | 0.11 | yes |
| whole | whole | −328.2803 | −312.5876 | −0.391 | O–H 0.96, O–H 0.97 | O–Ba 2.76, H–Ba 3.28 | 2.78 | 0.07 | yes |
| whole | whole | −328.2746 | −312.5876 | −0.385 | O–H 0.97, O–H 0.97 | O–Ba 2.74, H–Ba 3.38 | 2.88 | 0.10 | yes |
| whole | whole | −328.2738 | −312.5876 | −0.384 | O–H 0.96, O–H 0.97 | O–Ba 2.73, H–Ba 3.35 | 3.06 | 0.10 | yes |

### CO₂

| Started | Ended | Energy (eV) | E_slab (eV) | Adsorption energy (eV) | Its bonds (Å) | Closest contacts (Å) | Height (Å) | Face's largest move (Å) | Counts |
| --- | --- | --- | --- | --- | --- | --- | --- | --- | --- |
| whole | whole | −340.2204 | −312.5876 | −2.876 | C–O 1.28, C–O 1.31 | O–Ba 2.65, C–Ba 2.76 | 1.02 | 0.59 | yes |
| whole | whole | −340.2170 | −312.5876 | −2.872 | C–O 1.28, C–O 1.31 | O–Ba 2.65, C–Ba 2.77 | 1.06 | 0.60 | yes |
| whole | whole | −340.2000 | −312.5876 | −2.855 | C–O 1.28, C–O 1.31 | O–Ba 2.63, C–Ba 2.77 | 0.98 | 0.66 | yes |
| whole | whole | −340.1086 | −312.5876 | −2.764 | C–O 1.28, C–O 1.31 | O–Ba 2.64, C–Ba 2.76 | 0.97 | 0.53 | yes |
| whole | whole | −339.9714 | −312.5876 | −2.627 | C–O 1.29, C–O 1.30 | O–Ba 2.60, C–Ba 2.82 | 1.17 | 0.24 | yes |
| whole | whole | −339.9488 | −312.5876 | −2.604 | C–O 1.28, C–O 1.32 | O–Ba 2.55, C–Ba 2.74 | 1.03 | 0.43 | yes |
| whole | whole | −339.8960 | −312.5876 | −2.551 | C–O 1.29, C–O 1.30 | O–Ba 2.60, C–Ba 2.84 | 1.20 | 0.19 | yes |
| whole | whole | −339.8176 | −312.5876 | −2.473 | C–O 1.33, C–O 1.42 | O–Ti 1.99, C–Ba 2.67 | −0.16 | 0.83 | yes |
| whole | whole | −337.4665 | −312.5876 | −0.122 | C–O 1.17, C–O 1.18 | O–Ba 4.82, C–Ba 5.72 | 5.27 | 0.10 | no: it left the face |
| whole | whole | −337.4580 | −312.5876 | −0.113 | C–O 1.16, C–O 1.17 | O–Ba 2.99, C–Ba 4.10 | 3.81 | 0.05 | yes |
| whole | whole | −337.4147 | −312.5876 | −0.070 | C–O 1.17, C–O 1.17 | O–Ba 4.71, C–Ba 5.17 | 4.68 | 0.10 | no: it left the face |
| whole | whole | −337.4102 | −312.5876 | −0.066 | C–O 1.16, C–O 1.17 | O–Ba 2.99, C–Ba 4.10 | 4.05 | 0.06 | yes |
| whole | whole | −337.3770 | −312.5876 | −0.032 | C–O 1.16, C–O 1.17 | O–Ba 2.94, C–Ba 3.74 | 3.36 | 0.05 | yes |
| whole | whole | −337.3189 | −312.5876 | 0.026 | C–O 1.16, C–O 1.17 | O–Ba 3.99, C–Ba 4.05 | 3.84 | 0.07 | yes, though still falling |

### CO

| Started | Ended | Energy (eV) | E_slab (eV) | Adsorption energy (eV) | Its bonds (Å) | Closest contacts (Å) | Height (Å) | Face's largest move (Å) | Counts |
| --- | --- | --- | --- | --- | --- | --- | --- | --- | --- |
| whole | whole | −329.8883 | −312.5876 | −1.261 | O–C 1.26 | O–Ba 2.66, C–Ba 2.68 | 0.59 | 0.66 | yes |
| whole | whole | −329.8442 | −312.5876 | −1.217 | O–C 1.23 | C–Ba 2.65, O–Ba 2.71 | 1.04 | 0.21 | yes, though still falling |
| whole | whole | −329.7924 | −312.5876 | −1.165 | O–C 1.23 | O–Ba 2.66, C–Ba 2.70 | 1.08 | 0.22 | yes |
| whole | whole | −329.7807 | −312.5876 | −1.154 | O–C 1.23 | O–Ba 2.70, C–Ba 2.71 | 1.21 | 0.13 | yes |
| whole | whole | −329.7647 | −312.5876 | −1.138 | O–C 1.22 | O–Ba 2.71, C–Ba 2.72 | 1.25 | 0.14 | yes |
| whole | whole | −329.7587 | −312.5876 | −1.132 | O–C 1.22 | O–Ba 2.69, C–Ba 2.72 | 1.25 | 0.12 | yes |
| whole | whole | −329.7559 | −312.5876 | −1.129 | O–C 1.22 | O–Ba 2.69, C–Ba 2.72 | 1.21 | 0.10 | yes |
| whole | whole | −329.7556 | −312.5876 | −1.128 | O–C 1.22 | O–Ba 2.68, C–Ba 2.71 | 1.18 | 0.10 | yes |
| whole | whole | −329.7447 | −312.5876 | −1.118 | O–C 1.22 | C–Ba 2.67, O–Ba 2.74 | 1.15 | 0.12 | yes |
| whole | whole | −329.6625 | −312.5876 | −1.035 | O–C 1.22 | C–Ba 2.73, O–Ba 2.74 | 1.31 | 0.11 | yes |
| whole | whole | −329.6621 | −312.5876 | −1.035 | O–C 1.22 | O–Ba 2.73, C–Ba 2.73 | 1.31 | 0.12 | yes |
| whole | whole | −329.6545 | −312.5876 | −1.027 | O–C 1.21 | C–Ba 2.74, O–Ba 2.77 | 1.38 | 0.13 | yes |
| whole | whole | −329.6544 | −312.5876 | −1.027 | O–C 1.21 | C–Ba 2.74, O–Ba 2.77 | 1.37 | 0.14 | yes |
| whole | whole | −329.6541 | −312.5876 | −1.027 | O–C 1.21 | C–Ba 2.74, O–Ba 2.77 | 1.37 | 0.13 | yes |

### NH₃

| Started | Ended | Energy (eV) | E_slab (eV) | Adsorption energy (eV) | Its bonds (Å) | Closest contacts (Å) | Height (Å) | Face's largest move (Å) | Counts |
| --- | --- | --- | --- | --- | --- | --- | --- | --- | --- |
| whole | whole | −333.8003 | −312.5876 | −0.436 | N–H 1.01, N–H 1.01, N–H 1.01 | N–Ba 2.99, H–Ba 3.49 | 3.00 | 0.09 | yes |
| whole | whole | −333.7987 | −312.5876 | −0.434 | N–H 1.02, N–H 1.02, N–H 1.02 | N–Ba 3.04, H–Ba 3.31 | 2.37 | 0.13 | yes |
| whole | whole | −333.7967 | −312.5876 | −0.432 | N–H 1.01, N–H 1.01, N–H 1.01 | N–Ba 3.00, H–Ba 3.45 | 2.91 | 0.10 | yes |
| whole | whole | −333.7954 | −312.5876 | −0.431 | N–H 1.01, N–H 1.01, N–H 1.01 | N–Ba 3.01, H–Ba 3.47 | 2.90 | 0.08 | yes |
| whole | whole | −333.7941 | −312.5876 | −0.430 | N–H 1.01, N–H 1.01, N–H 1.01 | N–Ba 2.99, H–Ba 3.47 | 2.94 | 0.08 | yes |
| whole | whole | −333.7875 | −312.5876 | −0.423 | N–H 1.01, N–H 1.01, N–H 1.01 | N–Ba 3.00, H–Ba 3.50 | 2.95 | 0.11 | yes |
| whole | whole | −333.7799 | −312.5876 | −0.415 | N–H 1.01, N–H 1.02, N–H 1.02 | N–Ba 2.94, H–Ba 3.41 | 2.53 | 0.09 | yes |
| whole | whole | −333.7797 | −312.5876 | −0.415 | N–H 1.01, N–H 1.01, N–H 1.01 | N–Ba 2.95, H–Ba 3.41 | 3.00 | 0.11 | yes |
| whole | whole | −333.7738 | −312.5876 | −0.409 | N–H 1.01, N–H 1.01, N–H 1.01 | N–Ba 2.96, H–Ba 3.44 | 3.02 | 0.09 | yes |
| whole | whole | −333.7690 | −312.5876 | −0.405 | N–H 1.01, N–H 1.01, N–H 1.01 | N–Ba 2.95, H–Ba 3.46 | 3.03 | 0.10 | yes |
| whole | whole | −333.7675 | −312.5876 | −0.403 | N–H 1.01, N–H 1.01, N–H 1.01 | N–Ba 2.94, H–Ba 3.44 | 3.19 | 0.11 | yes |
| whole | whole | −333.7643 | −312.5876 | −0.400 | N–H 1.02, N–H 1.02, N–H 1.02 | H–Ba 3.16, N–Ba 3.21 | 2.37 | 0.10 | yes |
| whole | whole | −333.7423 | −312.5876 | −0.378 | N–H 1.01, N–H 1.02, N–H 1.02 | N–Ba 3.05, H–Ba 3.34 | 2.54 | 0.08 | yes |
| whole | whole | −333.4741 | −312.5876 | −0.110 | N–H 1.01, N–H 1.02, N–H 1.02 | H–Ba 3.30, N–Ba 3.58 | 2.63 | 0.07 | yes |

For the most strongly bound try, H₂O, split, E = −330.9495 − (−312.5876) − (−15.3019) = −3.060 eV. The whole search took 4 minutes on a machine with 60 CPU cores.

## The check in DFT

These lowest tries are run as they are in r²SCAN+rVV10, with a dipole correction, a 600 eV cutoff and a 5×3×1 mesh. Forces remain, since DFT relaxes nothing here and the held atoms never moved. For the clean slab VASP printed:

```
       N       E                     dE             d eps       ncg     rms          rms(c)
DAV:   1    -0.110072689670E+04   -0.11007E+04   -0.61813E+00  9060   0.401E+00    0.502E+00
DAV:   2    -0.122147633047E+04   -0.12075E+03   -0.23013E+02  8880   0.321E+01    0.348E+01
DAV:   3    -0.112959527644E+04    0.91881E+02   -0.22714E+02  9285   0.339E+01    0.238E+01
DAV:   4    -0.109655495087E+04    0.33040E+02   -0.10504E+02  8535   0.194E+01    0.510E+00
DAV:   5    -0.109888696491E+04   -0.23320E+01   -0.20567E+01  8880   0.861E+00    0.206E+00
DAV:   6    -0.109903181323E+04   -0.14485E+00   -0.61314E+00  9240   0.562E+00    0.152E+00
DAV:   7    -0.109888015233E+04    0.15166E+00   -0.22161E+00  8745   0.269E+00    0.648E-01
DAV:   8    -0.109891884663E+04   -0.38694E-01   -0.41395E-01  9195   0.181E+00    0.582E-01
DAV:   9    -0.109892191123E+04   -0.30646E-02   -0.78252E-02  9210   0.101E+00    0.513E-01
DAV:  10    -0.109892116828E+04    0.74295E-03   -0.31204E-02  9345   0.683E-01    0.418E-01
DAV:  11    -0.109892110874E+04    0.59540E-04   -0.14556E-02  8910   0.456E-01    0.339E-01
DAV:  12    -0.109891805038E+04    0.30584E-02   -0.21415E-02  8775   0.349E-01    0.204E-01
DAV:  13    -0.109891908001E+04   -0.10296E-02   -0.65794E-03  8190   0.295E-01    0.128E-01
DAV:  14    -0.109891903649E+04    0.43521E-04   -0.27755E-03  6855   0.222E-01    0.868E-02
DAV:  15    -0.109891913023E+04   -0.93746E-04   -0.15420E-03  5925   0.176E-01    0.626E-02
DAV:  16    -0.109891928187E+04   -0.15164E-03   -0.74437E-04  5550   0.144E-01    0.507E-02
DAV:  17    -0.109891925488E+04    0.26987E-04   -0.63712E-04  5010   0.116E-01    0.301E-02
DAV:  18    -0.109891928459E+04   -0.29711E-04   -0.21725E-04  4800   0.898E-02
   1 F= -.10989193E+04 E0= -.10987571E+04  d E =-.324296E+00

  FREE ENERGIE OF THE ION-ELECTRON SYSTEM (eV)
  ---------------------------------------------------
  free  energy   TOTEN  =     -1098.91928459 eV

  energy  without entropy=    -1098.59498858  energy(sigma->0) =    -1098.75713659

 dipolmoment           0.000000      0.000000      0.004810 electrons x Angstroem
```

With H₂O, split:

```
       N       E                     dE             d eps       ncg     rms          rms(c)
DAV:   1    -0.123201143352E+04   -0.12320E+04   -0.13175E+02  8040   0.291E+01    0.296E+01
DAV:   2    -0.742346109133E+04   -0.61914E+04   -0.52846E+04  9255   0.241E+02    0.147E+03
DAV:   3    -0.885190918425E+04   -0.14284E+04   -0.20185E+04 10305   0.580E+02    0.365E+02
DAV:   4    -0.221818347443E+04    0.66337E+04   -0.65025E+03  7350   0.625E+02    0.131E+02
DAV:   5    -0.123007027664E+03    0.20952E+04   -0.47308E+03 10440   0.175E+02    0.127E+02
DAV:   6    -0.550603424582E+03   -0.42760E+03   -0.47824E+03 10275   0.165E+02    0.172E+02
DAV:   7    -0.940361887295E+03   -0.38976E+03   -0.32884E+03 10410   0.154E+02    0.150E+02
DAV:   8    -0.110180364362E+04   -0.16144E+03   -0.12786E+03  9645   0.945E+01    0.437E+01
DAV:   9    -0.109404851997E+04    0.77551E+01   -0.52009E+02  9330   0.544E+01    0.219E+01
DAV:  10    -0.110154811707E+04   -0.74996E+01   -0.23024E+02  9615   0.593E+01    0.138E+01
DAV:  11    -0.110945428141E+04   -0.79062E+01   -0.14240E+02  9810   0.335E+01    0.101E+01
DAV:  12    -0.111333494647E+04   -0.38807E+01   -0.79222E+01  9420   0.227E+01    0.978E+00
DAV:  13    -0.111533933466E+04   -0.20044E+01   -0.43307E+01  9165   0.216E+01    0.920E+00
DAV:  14    -0.111687573050E+04   -0.15364E+01   -0.26376E+01  9240   0.141E+01    0.795E+00
DAV:  15    -0.111886895823E+04   -0.19932E+01   -0.12692E+01  9315   0.138E+01    0.105E+01
DAV:  16    -0.112048895710E+04   -0.16200E+01   -0.72918E+00  9060   0.674E+00    0.117E+01
DAV:  17    -0.111962115129E+04    0.86781E+00   -0.31363E+00  9315   0.690E+00    0.100E+01
DAV:  18    -0.111946679873E+04    0.15435E+00   -0.42688E+00  9285   0.666E+00    0.819E+00
DAV:  19    -0.111972882535E+04   -0.26203E+00   -0.20758E+00  9300   0.528E+00    0.798E+00
DAV:  20    -0.111956097890E+04    0.16785E+00   -0.69362E-01  9105   0.391E+00    0.749E+00
DAV:  21    -0.111950824108E+04    0.52738E-01   -0.46567E-01  8895   0.276E+00    0.727E+00
DAV:  22    -0.111940777480E+04    0.10047E+00   -0.26745E-01  8940   0.207E+00    0.703E+00
DAV:  23    -0.111912677015E+04    0.28100E+00   -0.27351E-01  8760   0.182E+00    0.657E+00
DAV:  24    -0.111893377307E+04    0.19300E+00   -0.17194E-01  9270   0.132E+00    0.623E+00
DAV:  25    -0.111878842642E+04    0.14535E+00   -0.72511E-02  9360   0.886E-01    0.601E+00
DAV:  26    -0.111858288150E+04    0.20554E+00   -0.62101E-02  8715   0.805E-01    0.578E+00
DAV:  27    -0.111818828011E+04    0.39460E+00   -0.18058E-01  8475   0.133E+00    0.525E+00
DAV:  28    -0.111816938820E+04    0.18892E-01   -0.10831E-01 10155   0.106E+00    0.509E+00
DAV:  29    -0.111809970611E+04    0.69682E-01   -0.29233E-02  9330   0.735E-01    0.501E+00
DAV:  30    -0.111800471250E+04    0.94994E-01   -0.23650E-02  8235   0.459E-01    0.485E+00
DAV:  31    -0.111765591992E+04    0.34879E+00   -0.22405E-01  8445   0.833E-01    0.441E+00
DAV:  32    -0.111760059515E+04    0.55325E-01   -0.58623E-02  9690   0.776E-01    0.424E+00
DAV:  33    -0.111759059460E+04    0.10001E-01   -0.96792E-03  9450   0.414E-01    0.415E+00
DAV:  34    -0.111755741223E+04    0.33182E-01   -0.73232E-03  8550   0.247E-01    0.407E+00
DAV:  35    -0.111753357401E+04    0.23838E-01   -0.59103E-03  8430   0.256E-01    0.399E+00
DAV:  36    -0.111751619597E+04    0.17378E-01   -0.45777E-03  9330   0.220E-01    0.388E+00
DAV:  37    -0.111748767852E+04    0.28517E-01   -0.73327E-03  8115   0.279E-01    0.380E+00
DAV:  38    -0.111748135240E+04    0.63261E-02   -0.26723E-03  9435   0.196E-01    0.376E+00
DAV:  39    -0.111746717414E+04    0.14178E-01   -0.15439E-03  7035   0.982E-02    0.373E+00
DAV:  40    -0.111747059750E+04   -0.34234E-02   -0.63046E-04  6795   0.841E-02    0.371E+00
DAV:  41    -0.111744828757E+04    0.22310E-01   -0.45470E-03  7305   0.136E-01    0.367E+00
DAV:  42    -0.111745491135E+04   -0.66238E-02   -0.10815E-03  6780   0.117E-01    0.367E+00
DAV:  43    -0.111745446405E+04    0.44729E-03   -0.28545E-04  4890   0.804E-02    0.368E+00
DAV:  44    -0.111745535101E+04   -0.88696E-03   -0.36106E-04  5400   0.781E-02    0.372E+00
DAV:  45    -0.111745829210E+04   -0.29411E-02   -0.29663E-04  5145   0.824E-02    0.376E+00
DAV:  46    -0.111745956304E+04   -0.12709E-02   -0.11316E-04  4485   0.717E-02    0.379E+00
DAV:  47    -0.111744111559E+04    0.18447E-01   -0.11835E-02  7845   0.285E-01    0.353E+00
DAV:  48    -0.111743962594E+04    0.14896E-02   -0.25884E-03  9120   0.176E-01    0.350E+00
DAV:  49    -0.111743143762E+04    0.81883E-02   -0.65747E-04  6135   0.963E-02    0.347E+00
DAV:  50    -0.111740368730E+04    0.27750E-01   -0.71280E-03  8250   0.340E-01    0.331E+00
DAV:  51    -0.111740331385E+04    0.37345E-03   -0.20768E-03  8745   0.178E-01    0.331E+00
DAV:  52    -0.111719243362E+04    0.21088E+00   -0.17293E+00  8010   0.418E+00    0.290E+00
DAV:  53    -0.111715763041E+04    0.34803E-01   -0.37265E-01  9855   0.279E+00    0.238E+00
DAV:  54    -0.111713743968E+04    0.20191E-01   -0.69735E-02  9480   0.114E+00    0.187E+00
DAV:  55    -0.111709173542E+04    0.45704E-01   -0.12779E-01  9315   0.136E+00    0.834E-01
DAV:  56    -0.111708610482E+04    0.56306E-02   -0.80885E-02  9120   0.101E+00    0.401E-01
DAV:  57    -0.111708911142E+04   -0.30066E-02   -0.41870E-02  9465   0.711E-01    0.417E-01
DAV:  58    -0.111708917218E+04   -0.60765E-04   -0.11980E-02  9030   0.595E-01    0.324E-01
DAV:  59    -0.111708749609E+04    0.16761E-02   -0.56729E-03  8610   0.312E-01    0.183E-01
DAV:  60    -0.111708789858E+04   -0.40249E-03   -0.21540E-03  8040   0.176E-01    0.135E-01
DAV:  61    -0.111708797806E+04   -0.79487E-04   -0.54637E-04  5385   0.122E-01    0.107E-01
DAV:  62    -0.111708809760E+04   -0.11953E-03   -0.32349E-04  5130   0.887E-02    0.798E-02
DAV:  63    -0.111708815116E+04   -0.53563E-04   -0.15190E-04  4530   0.825E-02
   1 F= -.11170882E+04 E0= -.11169329E+04  d E =-.310426E+00

  FREE ENERGIE OF THE ION-ELECTRON SYSTEM (eV)
  ---------------------------------------------------
  free  energy   TOTEN  =     -1117.08815116 eV

  energy  without entropy=    -1116.77772544  energy(sigma->0) =    -1116.93293830

 dipolmoment           0.000000      0.000000     -0.151516 electrons x Angstroem

 POSITION                                       TOTAL-FORCE (eV/Angst)
 -----------------------------------------------------------------------------------
      5.12275     11.06433     26.39423        -0.011038     -0.020697      0.061276
      2.41860      2.82055     25.13217        -0.036756      0.040366     -0.032238
      5.02635     11.21545     25.44810         0.017185     -0.030145      0.090971
      6.16994      4.93933     10.71778         0.043349     -0.029877      0.047722
      1.74532      0.31152     11.57030        -0.015656     -0.021270      0.030938
      7.28274      9.92338     15.33997        -0.020727     -0.141216      0.028459
      3.15258      3.44425     15.43955        -0.024111     -0.030408      0.145687
      6.85477      8.48648     17.27509         0.027339     -0.001083     -0.021784
      2.93913      2.09503     17.42835         0.013167      0.031338     -0.072095
      2.88624      6.98062     18.94691        -0.020386      0.006337     -0.021811
      5.86481      4.55510     18.95921        -0.026762      0.002757     -0.003521
      6.58338      0.63499     18.96086        -0.026919     -0.008232     -0.000004
      2.20757     10.89326     18.96393         0.037836      0.004837     -0.051857
      5.91637      9.63459     19.19934         0.023656      0.046422     -0.012555
      2.04236      3.26504     19.32637         0.054492      0.050732     -0.081012
      5.21587     10.80193     21.60044        -0.079898     -0.039030     -0.039467
      1.37151      4.47187     21.65515        -0.076644     -0.032568     -0.069547
      4.52308      7.04827     21.68230        -0.129075      0.070873      0.131984
      0.68271      0.67359     21.74615        -0.073544      0.078095      0.146013
      1.43764      9.50344     21.79435         0.014989     -0.013908      0.178660
      5.12143      3.14057     21.87539         0.002464     -0.001122      0.121835
      7.49183     11.04340     17.73624        -0.048855     -0.014376     -0.049056
      3.53805      4.65366     17.79359        -0.038890      0.039235     -0.082232
      5.49493      7.06044     19.10250         0.038447      0.036688     -0.027214
      1.64236      0.68721     19.19641         0.023370      0.024071      0.026661
      0.76998      5.54730     19.28208         0.014902      0.001881     -0.033839
      4.60780     11.89776     19.28857        -0.080069      0.059790     -0.082546
      0.87900      8.67242     19.35313        -0.021016      0.041564     -0.115254
      4.54540      2.30799     19.43976         0.058359      0.108988     -0.062933
      3.64219      9.12429     20.33007        -0.016193     -0.005235     -0.055070
      7.29784      2.78179     20.40981        -0.018833     -0.028064     -0.079723
      7.53724     11.25265     20.48691        -0.191806     -0.094640     -0.095375
      3.69566      4.90120     20.52329        -0.052588     -0.233288     -0.032477
      2.81956     11.79935     21.40516         0.244486      0.115161     -0.044048
      6.50294      5.44536     21.39975         0.128999      0.101265      0.061904
      6.59826      8.47868     21.43616         0.106784     -0.010828      0.017470
      1.84305      7.00444     21.44901        -0.077792     -0.088596      0.026088
      5.55211      0.63884     21.48703         0.046550     -0.141664      0.004111
      2.75197      2.11976     21.50484         0.144424     -0.036070     -0.157359
      4.46658      4.47378      7.96171        -0.010312      0.076435      0.007738
      0.40624      6.59437      8.49874        -0.003564      0.017803     -0.022683
      4.32383      8.82300      8.61791         0.033597     -0.016103      0.032269
      3.88593      0.40897      9.07562         0.000881     -0.019120      0.017905
      0.55431     11.06871      9.18012        -0.004839      0.015921     -0.026358
      0.44389      2.53380      9.33090         0.042586     -0.041914     -0.110204
      3.17121      6.06890     11.44926        -0.007838     -0.022200     -0.011037
      4.32867      2.51433     12.44453         0.015334      0.013073     -0.093444
      6.33617     11.67096     12.58218         0.024696      0.023026     -0.086043
      6.73671      7.78639     12.38371        -0.019766     -0.008226     -0.018741
      2.68318     10.02313     12.64803        -0.014053     -0.004765     -0.002872
      0.65050      3.28554     12.91717        -0.008072      0.005116      0.052593
      1.61354      0.04550     15.14016         0.030861      0.026430     -0.039355
      5.52475      5.85363     15.46488        -0.103549      0.050579      0.001226
      1.58750      6.66807     15.84617         0.020260      0.002947     -0.078707
      5.15224      0.37949     15.97125        -0.019902      0.046656      0.055932
      3.83558      9.38587     16.64082         0.021923     -0.004296      0.038392
      7.46715      2.96701     16.81971         0.008165     -0.005878     -0.021864
      7.31664     11.24978     24.08605         0.057394      0.023500      0.156200
      3.78402      9.29088     24.08302        -0.033442     -0.147181      0.127847
      3.60185      4.89926     24.10510         0.114520      0.062389      0.211381
      7.55375      2.82286     24.10006        -0.092396     -0.039910      0.173642
      7.44067      7.04421     24.34693        -0.006955      0.059114     -0.111068
      3.68027      0.62677     24.57726         0.001229      0.048518     -0.049510
 -----------------------------------------------------------------------------------
    total drift:                                0.000059     -0.008074     -0.072348
```
